# A search under pressure: Zn5SbSe4SCl3

DFT here is VASP in r²SCAN+rVV10.

S1 at 5 GPa, as DFT relaxed it:
P1; a 5.428, b 8.556, c 20.589, α 78.3, β 85.9, γ 72.0
Zn 0.760 0.137 0.648
Zn 0.108 0.594 0.373
Zn 0.575 0.414 0.780
Zn 0.729 0.978 0.982
Zn 0.912 0.871 0.512
Zn 0.411 0.802 0.652
Zn 0.771 0.261 0.372
Zn 0.236 0.067 0.780
Zn 0.397 0.644 0.982
Zn 0.589 0.529 0.515
Zn 0.060 0.471 0.648
Zn 0.439 0.927 0.373
Zn 0.905 0.743 0.775
Zn 0.064 0.310 0.982
Zn 0.235 0.210 0.515
Sb 0.446 0.760 0.201
Sb 0.112 0.427 0.200
Sb 0.779 0.093 0.200
Se 0.031 0.744 0.147
Se 0.183 0.839 0.307
Se 0.408 0.272 0.714
Se 0.245 0.670 0.582
Se 0.762 0.727 0.444
Se 0.696 0.411 0.147
Se 0.851 0.505 0.307
Se 0.429 0.396 0.444
Se 0.364 0.078 0.147
Se 0.517 0.171 0.307
Se 0.577 0.004 0.582
Se 0.096 0.067 0.444
S 0.075 0.938 0.714
S 0.911 0.337 0.582
S 0.741 0.606 0.714
Cl 0.903 0.212 0.839
Cl 0.400 0.171 0.924
Cl 0.233 0.445 0.042
Cl 0.573 0.875 0.838
Cl 0.067 0.839 0.925
Cl 0.901 0.112 0.042
Cl 0.233 0.550 0.838
Cl 0.732 0.503 0.925
Cl 0.568 0.778 0.042
Zn has 4 Se/S/Cl at 2.24–2.44 Å; Sb has 3 Se at 2.62–2.63 Å.

VASP's OSZICAR for S1 at 5 GPa, and the stress from its OUTCAR, to which the script adds a correction for the finite basis (the Pulay stress):
       N       E                     dE             d eps       ncg     rms          rms(c)
DAV:   1    -0.485054617607E+03   -0.48505E+03   -0.90209E+00  5856   0.421E+01    0.344E+00
DAV:   2    -0.484795199727E+03    0.25942E+00   -0.30102E+00  5080   0.378E+01    0.134E+00
DAV:   3    -0.484971376717E+03   -0.17618E+00   -0.19370E+00  6496   0.173E+01    0.168E+00
DAV:   4    -0.485023018518E+03   -0.51642E-01   -0.55253E-01  7520   0.571E+00    0.181E+00
DAV:   5    -0.485023909516E+03   -0.89100E-03   -0.20630E-02  6416   0.224E+00    0.224E+00
DAV:   6    -0.485021387218E+03    0.25223E-02   -0.53718E-02  5792   0.506E+00    0.571E-01
DAV:   7    -0.485020870828E+03    0.51639E-03   -0.33682E-02  6496   0.228E+00    0.595E-01
DAV:   8    -0.485022249644E+03   -0.13788E-02   -0.14697E-02  7152   0.831E-01    0.570E-01
DAV:   9    -0.485022249768E+03   -0.12358E-06   -0.13468E-03  6744   0.272E-01    0.576E-01
DAV:  10    -0.485022191064E+03    0.58704E-04   -0.18526E-04  5000   0.122E-01    0.567E-01
DAV:  11    -0.485021259530E+03    0.93153E-03   -0.10604E-03  5936   0.592E-01    0.449E-01
DAV:  12    -0.485022080065E+03   -0.82054E-03   -0.85371E-03  5648   0.180E+00    0.172E-01
DAV:  13    -0.485022736423E+03   -0.65636E-03   -0.43566E-03  7240   0.504E-01    0.146E-01
DAV:  14    -0.485022815965E+03   -0.79542E-04   -0.31057E-04  5520   0.142E-01    0.144E-01
DAV:  15    -0.485022797923E+03    0.18042E-04   -0.16151E-05  2792   0.986E-02    0.140E-01
DAV:  16    -0.485023071367E+03   -0.27344E-03   -0.19656E-04  4392   0.452E-01    0.875E-02
DAV:  17    -0.485023417855E+03   -0.34649E-03   -0.66116E-04  5616   0.686E-01    0.903E-02
DAV:  18    -0.485023575886E+03   -0.15803E-03   -0.38883E-04  5152   0.215E-01    0.967E-02
DAV:  19    -0.485023464306E+03    0.11158E-03   -0.64167E-05  3216   0.172E-01    0.764E-02
DAV:  20    -0.485023299897E+03    0.16441E-03   -0.11522E-04  3560   0.167E-01    0.495E-02
DAV:  21    -0.485023237759E+03    0.62138E-04   -0.10254E-04  4328   0.105E-01    0.388E-02
DAV:  22    -0.485023313690E+03   -0.75931E-04   -0.24931E-05  2824   0.683E-02    0.376E-02
DAV:  23    -0.485023321081E+03   -0.73912E-05   -0.86494E-06  2536   0.415E-02
   1 F= -.48502332E+03 E0= -.48502332E+03  d E =-.135925E-27
  in kB      51.33122    51.55123    51.62430     0.80086    -0.00568     0.01363
  external pressure =       51.50 kB  Pullay stress =        0.00 kB

S469 at 5 GPa, as DFT relaxed it:
Pm; a 3.879, b 3.814, c 20.341, α 90.0, β 95.3, γ 90.0
Zn 1b 0.936 0.500 0.366
Zn 1b 0.065 0.500 0.629
Zn 1a 0.369 0.000 0.227
Zn 1a 0.636 0.000 0.767
Zn 1a 0.504 0.000 0.505
Sb 1b 0.921 0.500 0.985
Se 1a 0.102 0.000 0.700
Se 1b 0.403 0.500 0.298
Se 1a 0.971 0.000 0.437
Se 1a 0.253 0.000 0.930
S 1b 0.535 0.500 0.568
Cl 1b 0.652 0.500 0.828
Cl 1a 0.841 0.000 0.170
Cl 1b 0.320 0.500 0.083
Zn has 4 Se/S/Cl at 2.26–2.39 Å; Sb has 3 Se/Cl at 2.40–2.61 Å.

VASP's OSZICAR for S469 at 5 GPa, and the stress from its OUTCAR, to which the script adds a correction for the finite basis (the Pulay stress):
       N       E                     dE             d eps       ncg     rms          rms(c)
DAV:   1    -0.161649061032E+03   -0.16165E+03   -0.35721E+00  5216   0.235E+01    0.243E+00
DAV:   2    -0.161615184372E+03    0.33877E-01   -0.39096E-01  4636   0.194E+01    0.148E+00
DAV:   3    -0.161623884162E+03   -0.86998E-02   -0.10801E-01  5256   0.506E+00    0.541E-01
DAV:   4    -0.161623913973E+03   -0.29811E-04   -0.14373E-02  4812   0.379E+00    0.183E-01
DAV:   5    -0.161623955934E+03   -0.41961E-04   -0.42493E-03  5088   0.134E+00    0.889E-02
DAV:   6    -0.161623955160E+03    0.77380E-06   -0.85157E-04  4984   0.629E-01    0.373E-02
DAV:   7    -0.161623939197E+03    0.15963E-04   -0.15280E-04  4952   0.274E-01    0.171E-02
DAV:   8    -0.161623938781E+03    0.41644E-06   -0.24773E-05  3152   0.145E-01
   1 F= -.16162394E+03 E0= -.16162394E+03  d E =-.773647E-20
  in kB      49.89770    49.66595    50.24449     0.00000     0.00000     0.02844
  external pressure =       49.94 kB  Pullay stress =        0.00 kB

S318 at 5 GPa, as DFT relaxed it:
Cm; a 51.239, b 3.856, c 6.179, α 90.0, β 94.1, γ 90.0
Zn 2a 0.524 0.000 0.222
Zn 2a 0.878 0.000 0.556
Zn 2a 0.946 0.500 0.561
Zn 2a 0.835 0.000 0.044
Zn 2a 0.812 0.500 0.512
Zn 2a 0.774 0.500 0.997
Zn 2a 0.629 0.500 0.789
Zn 2a 0.586 0.500 0.280
Zn 2a 0.563 0.000 0.748
Zn 2a 0.693 0.000 0.782
Sb 2a 0.933 0.000 0.015
Sb 2a 0.685 0.500 0.249
Se 2a 0.902 0.500 0.685
Se 2a 0.967 0.000 0.733
Se 2a 0.834 0.000 0.658
Se 2a 0.961 0.500 0.207
Se 2a 0.651 0.000 0.930
Se 2a 0.713 0.000 0.446
Se 2a 0.585 0.500 0.894
Se 2a 0.716 0.500 0.940
S 2a 0.816 0.500 0.148
S 2a 0.566 0.000 0.383
Cl 2a 0.511 0.500 0.379
Cl 2a 0.877 0.000 0.184
Cl 2a 0.521 0.000 0.859
Cl 2a 0.764 0.000 0.173
Cl 2a 0.628 0.500 0.417
Cl 2a 0.770 0.500 0.632
Zn has 4 Se/S/Cl at 2.24–2.42 Å; Sb has 3 Se at 2.54–2.64 Å.

VASP's OSZICAR for S318 at 5 GPa, and the stress from its OUTCAR, to which the script adds a correction for the finite basis (the Pulay stress):
       N       E                     dE             d eps       ncg     rms          rms(c)
DAV:   1    -0.323101314851E+03   -0.32310E+03   -0.63015E+00  7472   0.353E+01    0.318E+00
DAV:   2    -0.322942850785E+03    0.15846E+00   -0.18464E+00  6112   0.366E+01    0.150E+00
DAV:   3    -0.322997395782E+03   -0.54545E-01   -0.77894E-01  6624   0.196E+01    0.986E-01
DAV:   4    -0.323037313864E+03   -0.39918E-01   -0.49836E-01  8016   0.109E+01    0.585E-01
DAV:   5    -0.323063550794E+03   -0.26237E-01   -0.27865E-01  8800   0.359E+00    0.299E-01
DAV:   6    -0.323063429559E+03    0.12123E-03   -0.16681E-02  7416   0.265E+00    0.135E-01
DAV:   7    -0.323063244080E+03    0.18548E-03   -0.70322E-03  7616   0.156E+00    0.491E-02
DAV:   8    -0.323063500278E+03   -0.25620E-03   -0.40497E-03  8352   0.704E-01    0.331E-02
DAV:   9    -0.323063518801E+03   -0.18522E-04   -0.64151E-04  7072   0.263E-01    0.175E-02
DAV:  10    -0.323063516418E+03    0.23825E-05   -0.10359E-04  6000   0.155E-01    0.578E-03
DAV:  11    -0.323063533478E+03   -0.17060E-04   -0.19063E-05  3888   0.104E-01    0.234E-03
DAV:  12    -0.323063536215E+03   -0.27368E-05   -0.87126E-06  3448   0.486E-02
   1 F= -.32306354E+03 E0= -.32306354E+03  d E =-.424997E-21
  in kB      50.97845    48.50801    51.14700    -0.00000     0.00000     0.26694
  external pressure =       50.21 kB  Pullay stress =        0.00 kB

Sb2Se3 at 5 GPa, as DFT relaxed it:
Pnma; a 11.259, b 3.916, c 11.142, α 90.0, β 90.0, γ 90.0
Sb 4c 0.656 0.250 0.541
Sb 4c 0.513 0.750 0.830
Se 4c 0.442 0.250 0.632
Se 4c 0.719 0.750 0.703
Se 4c 0.129 0.250 0.556
Sb has 5 or 6 Se at 2.61–3.05 Å.

VASP's OSZICAR for Sb2Se3 at 5 GPa, and the stress from its OUTCAR, to which the script adds a correction for the finite basis (the Pulay stress):
       N       E                     dE             d eps       ncg     rms          rms(c)
DAV:   1    -0.377440159986E+03   -0.37744E+03   -0.50139E+00  6976   0.149E+01    0.152E+00
DAV:   2    -0.377484897320E+03   -0.44737E-01   -0.31806E-01  7120   0.770E+00    0.118E+00
DAV:   3    -0.377503629179E+03   -0.18732E-01   -0.68036E-02  7512   0.277E+00    0.356E-01
DAV:   4    -0.377503811212E+03   -0.18203E-03   -0.80520E-03  7192   0.146E+00    0.109E-01
DAV:   5    -0.377503848935E+03   -0.37723E-04   -0.18091E-03  7416   0.399E-01    0.360E-02
DAV:   6    -0.377503827600E+03    0.21335E-04   -0.12838E-04  5936   0.145E-01    0.179E-02
DAV:   7    -0.377503825579E+03    0.20212E-05   -0.92799E-06  3440   0.104E-01
   1 F= -.37750383E+03 E0= -.37750383E+03  d E =-.386084E-22
  in kB      49.00296    49.37867    49.78247     0.00000    -0.00000     0.00000
  external pressure =       49.39 kB  Pullay stress =        0.00 kB

ZnSe at 5 GPa, as DFT relaxed it:
F-43m; a 5.529, b 5.529, c 5.529, α 90.0, β 90.0, γ 90.0
Zn 4b 0.500 0.000 0.000
Se 4d 0.250 0.250 0.750
Zn has 4 Se at 2.39 Å.

VASP's OSZICAR for ZnSe at 5 GPa, and the stress from its OUTCAR, to which the script adds a correction for the finite basis (the Pulay stress):
       N       E                     dE             d eps       ncg     rms          rms(c)
DAV:   1    -0.243207175954E+02   -0.24321E+02   -0.68172E-01  1520   0.214E+01    0.124E+00
DAV:   2    -0.242714378838E+02    0.49280E-01   -0.35715E-01  1760   0.176E+01    0.173E-01
DAV:   3    -0.242714560192E+02   -0.18135E-04   -0.11626E-02  1728   0.309E+00    0.124E-01
DAV:   4    -0.242714171519E+02    0.38867E-04   -0.20757E-03  1728   0.617E-01    0.582E-02
DAV:   5    -0.242714185332E+02   -0.13812E-05   -0.16735E-04  1600   0.223E-01    0.173E-02
DAV:   6    -0.242714123237E+02    0.62095E-05   -0.30836E-05  1744   0.476E-02    0.815E-03
DAV:   7    -0.242714289857E+02   -0.16662E-04   -0.26888E-06  1504   0.213E-02    0.111E-03
DAV:   8    -0.242714309665E+02   -0.19808E-05   -0.76058E-08  1216   0.148E-03    0.476E-04
DAV:   9    -0.242714313114E+02   -0.34492E-06   -0.31336E-08   816   0.109E-03
   1 F= -.24271431E+02 E0= -.24271431E+02  d E =-.318696E-26
  in kB      48.44123    48.44123    48.44123     0.00000    -0.00000    -0.00000
  external pressure =       48.44 kB  Pullay stress =        0.00 kB

ZnS at 5 GPa, as DFT relaxed it:
F-43m; a 5.274, b 5.274, c 5.274, α 90.0, β 90.0, γ 90.0
Zn 4d 0.250 0.250 0.750
S 4b 0.500 0.000 0.000
Zn has 4 S at 2.28 Å.

VASP's OSZICAR for ZnS at 5 GPa, and the stress from its OUTCAR, to which the script adds a correction for the finite basis (the Pulay stress):
       N       E                     dE             d eps       ncg     rms          rms(c)
DAV:   1    -0.183018406694E+02   -0.18302E+02   -0.76588E-01  2544   0.261E+01    0.151E+00
DAV:   2    -0.182426883763E+02    0.59152E-01   -0.45086E-01  2416   0.213E+01    0.602E-01
DAV:   3    -0.182423176354E+02    0.37074E-03   -0.17931E-02  2848   0.381E+00    0.411E-01
DAV:   4    -0.182423373756E+02   -0.19740E-04   -0.86333E-04  2768   0.571E-01    0.587E-02
DAV:   5    -0.182423120710E+02    0.25305E-04   -0.44546E-05  2592   0.183E-01    0.105E-02
DAV:   6    -0.182423147514E+02   -0.26804E-05   -0.49153E-06  2416   0.223E-02    0.470E-03
DAV:   7    -0.182423111870E+02    0.35644E-05   -0.27061E-07  2128   0.280E-03    0.821E-04
DAV:   8    -0.182423113473E+02   -0.16030E-06   -0.48819E-08  1376   0.216E-03
   1 F= -.18242311E+02 E0= -.18242311E+02  d E =-.206138E-40
  in kB      49.34406    49.34406    49.34406     0.00000     0.00000    -0.00000
  external pressure =       49.34 kB  Pullay stress =        0.00 kB

ZnCl2 at 5 GPa, as DFT relaxed it:
P-3m1; a 3.453, b 3.453, c 5.387, α 90.0, β 90.0, γ 120.0
Zn 1b 0.000 0.000 0.500
Cl 2d 0.667 0.333 0.753
Zn has 6 Cl at 2.42 Å.

VASP's OSZICAR for ZnCl2 at 5 GPa, and the stress from its OUTCAR, to which the script adds a correction for the finite basis (the Pulay stress):
       N       E                     dE             d eps       ncg     rms          rms(c)
DAV:   1    -0.240848539781E+02   -0.24085E+02   -0.86388E-01  2960   0.285E+01    0.146E+00
DAV:   2    -0.240504293808E+02    0.34425E-01   -0.22155E-01  3168   0.207E+01    0.712E-01
DAV:   3    -0.240517012358E+02   -0.12719E-02   -0.82961E-03  3312   0.262E+00    0.405E-01
DAV:   4    -0.240516566714E+02    0.44564E-04   -0.11524E-03  3344   0.415E-01    0.468E-02
DAV:   5    -0.240516314663E+02    0.25205E-04   -0.46021E-05  2848   0.731E-02    0.118E-02
DAV:   6    -0.240516316364E+02   -0.17005E-06   -0.53504E-06  3248   0.225E-02
   1 F= -.24051632E+02 E0= -.24051632E+02  d E =-.211953E-31
  in kB      50.25913    50.25913    50.20512     0.00000     0.00000     0.00000
  external pressure =       50.24 kB  Pullay stress =        0.00 kB
